# Phonons of S1 in DFT: KAsPo3

Calculated with VASP (r²SCAN+rVV10) and phonopy.

## The displacements

| Run | Atom | Displacement (Å) | Energy above the undisplaced cell (meV) | Restoring force over displacement (eV/Å²) | Electronic steps |
| --- | --- | --- | --- | --- | --- |
| 1 | K 1 | −0.0156 −0.0125 0.0001 | 0.39 | 1.858 | 12 |
| 2 | K 1 | −0.0086 0.0052 0.0173 | 0.06 | 0.914 | 12 |
| 3 | K 1 | −0.0116 0.0063 −0.0150 | 0.60 | 2.148 | 12 |
| 4 | K 4 | −0.0156 −0.0125 0.0001 | 0.38 | 1.797 | 13 |
| 5 | K 4 | −0.0086 0.0052 0.0173 | 0.40 | 0.932 | 12 |
| 6 | K 4 | −0.0116 0.0063 −0.0150 | 0.20 | 2.081 | 13 |
| 7 | As 7 | −0.0156 −0.0125 0.0001 | 1.51 | 7.625 | 13 |
| 8 | As 7 | −0.0086 0.0052 0.0173 | 2.08 | 5.677 | 12 |
| 9 | As 7 | −0.0116 0.0063 −0.0150 | 0.89 | 8.643 | 13 |
| 10 | As 10 | −0.0156 −0.0125 0.0001 | 1.58 | 7.614 | 12 |
| 11 | As 10 | −0.0086 0.0052 0.0173 | 0.57 | 6.139 | 12 |
| 12 | As 10 | −0.0116 0.0063 −0.0150 | 2.45 | 8.615 | 14 |
| 13 | Po 13 | −0.0156 −0.0125 0.0001 | 1.43 | 5.460 | 12 |
| 14 | Po 13 | −0.0086 0.0052 0.0173 | 0.33 | 3.020 | 13 |
| 15 | Po 13 | −0.0116 0.0063 −0.0150 | 0.72 | 3.276 | 13 |
| 16 | Po 16 | −0.0156 −0.0125 0.0001 | 0.75 | 5.712 | 14 |
| 17 | Po 16 | −0.0086 0.0052 0.0173 | 0.90 | 3.056 | 13 |
| 18 | Po 16 | −0.0116 0.0063 −0.0150 | 0.52 | 3.394 | 13 |
| 19 | Po 19 | −0.0156 −0.0125 0.0001 | 1.43 | 2.110 | 14 |
| 20 | Po 19 | −0.0086 0.0052 0.0173 | 0.26 | 2.479 | 14 |
| 21 | Po 19 | −0.0116 0.0063 −0.0150 | 0.89 | 2.688 | 12 |
| 22 | Po 22 | −0.0156 −0.0125 0.0001 | 1.27 | 3.545 | 12 |
| 23 | Po 22 | −0.0086 0.0052 0.0173 | 0.76 | 5.580 | 14 |
| 24 | Po 22 | −0.0116 0.0063 −0.0150 | 0.80 | 3.689 | 14 |
| 25 | Po 25 | −0.0156 −0.0125 0.0001 | 0.03 | 3.547 | 12 |
| 26 | Po 25 | −0.0086 0.0052 0.0173 | 1.06 | 5.289 | 12 |
| 27 | Po 25 | −0.0116 0.0063 −0.0150 | 0.74 | 3.743 | 13 |
| 28 | Po 28 | −0.0156 −0.0125 0.0001 | −0.36 | 2.229 | 13 |
| 29 | Po 28 | −0.0086 0.0052 0.0173 | 0.79 | 2.488 | 11 |
| 30 | Po 28 | −0.0116 0.0063 −0.0150 | 0.37 | 2.720 | 13 |
| 31 | K 1 | 0.0156 0.0125 −0.0001 | 0.34 | 1.791 | 12 |
| 32 | K 1 | 0.0086 −0.0052 −0.0173 | 0.32 | 0.975 | 12 |
| 33 | K 1 | 0.0116 −0.0063 0.0150 | 0.24 | 2.086 | 12 |
| 34 | K 4 | 0.0156 0.0125 −0.0001 | 0.34 | 1.886 | 12 |
| 35 | K 4 | 0.0086 −0.0052 −0.0173 | −0.02 | 0.972 | 12 |
| 36 | K 4 | 0.0116 −0.0063 0.0150 | 0.65 | 2.143 | 12 |
| 37 | As 7 | 0.0156 0.0125 −0.0001 | 1.61 | 7.920 | 14 |
| 38 | As 7 | 0.0086 −0.0052 −0.0173 | 0.31 | 6.303 | 11 |
| 39 | As 7 | 0.0116 −0.0063 0.0150 | 2.55 | 8.479 | 13 |
| 40 | As 10 | 0.0156 0.0125 −0.0001 | 1.50 | 7.816 | 13 |
| 41 | As 10 | 0.0086 −0.0052 −0.0173 | 1.84 | 5.901 | 13 |
| 42 | As 10 | 0.0116 −0.0063 0.0150 | 0.95 | 8.389 | 15 |
| 43 | Po 13 | 0.0156 0.0125 −0.0001 | 0.80 | 5.662 | 14 |
| 44 | Po 13 | 0.0086 −0.0052 −0.0173 | 0.85 | 3.052 | 13 |
| 45 | Po 13 | 0.0116 −0.0063 0.0150 | 0.60 | 3.290 | 13 |
| 46 | Po 16 | 0.0156 0.0125 −0.0001 | 1.48 | 5.513 | 11 |
| 47 | Po 16 | 0.0086 −0.0052 −0.0173 | 0.32 | 3.097 | 12 |
| 48 | Po 16 | 0.0116 −0.0063 0.0150 | 0.81 | 3.316 | 12 |
| 49 | Po 19 | 0.0156 0.0125 −0.0001 | −0.56 | 2.250 | 14 |
| 50 | Po 19 | 0.0086 −0.0052 −0.0173 | 0.72 | 2.589 | 13 |
| 51 | Po 19 | 0.0116 −0.0063 0.0150 | 0.21 | 2.750 | 12 |
| 52 | Po 22 | 0.0156 0.0125 −0.0001 | 0.16 | 3.506 | 14 |
| 53 | Po 22 | 0.0086 −0.0052 −0.0173 | 1.40 | 5.217 | 12 |
| 54 | Po 22 | 0.0116 −0.0063 0.0150 | 0.70 | 3.820 | 12 |
| 55 | Po 25 | 0.0156 0.0125 −0.0001 | 1.40 | 3.499 | 12 |
| 56 | Po 25 | 0.0086 −0.0052 −0.0173 | 1.15 | 5.690 | 14 |
| 57 | Po 25 | 0.0116 −0.0063 0.0150 | 0.76 | 3.721 | 14 |
| 58 | Po 28 | 0.0156 0.0125 −0.0001 | 1.25 | 2.226 | 13 |
| 59 | Po 28 | 0.0086 −0.0052 −0.0173 | 0.22 | 2.545 | 13 |
| 60 | Po 28 | 0.0116 −0.0063 0.0150 | 0.75 | 2.745 | 13 |

## The run that the report quotes

```
DAV:   8    -0.120279977153E+04   -0.51746E-04   -0.10287E-03 11536   0.376E-01    0.221E-02
DAV:   9    -0.120279981574E+04   -0.44212E-04   -0.57612E-04  9608   0.206E-01    0.151E-02
DAV:  10    -0.120279986509E+04   -0.49354E-04   -0.54010E-04  9784   0.121E-01    0.926E-03
DAV:  11    -0.120279986983E+04   -0.47357E-05   -0.45144E-05  7360   0.520E-02    0.519E-03
DAV:  12    -0.120279987200E+04   -0.21732E-05   -0.10574E-05  5528   0.298E-02    0.168E-03
DAV:  13    -0.120279987281E+04   -0.80784E-06   -0.95701E-06  4768   0.245E-02    0.810E-04
DAV:  14    -0.120279987322E+04   -0.40949E-06   -0.55474E-06  5104   0.117E-02
   1 F= -.12027999E+04 E0= -.12027814E+04  d E =-.368870E-01
```

```
  FREE ENERGIE OF THE ION-ELECTRON SYSTEM (eV)
  ---------------------------------------------------
  free  energy   TOTEN  =     -1202.79987322 eV

  energy  without entropy=    -1202.76298626  energy(sigma->0) =    -1202.78142974
 POSITION                                       TOTAL-FORCE (eV/Angst)
 -----------------------------------------------------------------------------------
    -14.87021     -1.10918     -2.21692         0.003374     -0.000399      0.009748
     -8.41017     -1.10785     -2.27408         0.002134     -0.001291      0.009194
     -6.39891      1.58905      6.64693         0.002884     -0.001602      0.009974
    -13.19166     -1.52029     -6.83532        -0.000921      0.002496     -0.011867
    -11.18040      1.17661      2.08569        -0.001763      0.002087     -0.012704
     -4.72036      1.17793      2.02853        -0.002869      0.004067     -0.014223
    -11.17771      1.93908     -4.76553        -0.138882     -0.085530     -0.034494
     -4.73331      1.92795     -4.82258        -0.005150     -0.000142     -0.047464
    -10.81488     -1.82140      4.15218        -0.005045      0.000006     -0.048011
     -8.77525      1.89239     -4.34491         0.115598     -0.013908      0.049683
    -14.85681     -1.85695      4.62984         0.009890     -0.004202      0.036792
     -8.39677     -1.85563      4.57269         0.009085     -0.003457      0.036285
    -11.63759     -0.40372     -3.46406         0.017976      0.093805     -0.023024
     -5.17755     -0.40240     -3.52122         0.002535      0.018924      0.011468
    -11.25912     -4.15174      5.45354         0.000863      0.020065      0.011932
     -8.32992      4.22278     -5.64499        -0.002462     -0.014829     -0.015605
    -14.41149      0.47343      3.32977        -0.007257     -0.018235     -0.011444
     -7.95145      0.47475      3.27261        -0.004838     -0.020594     -0.012152
    -12.21496      2.01890     -1.26119         0.025911      0.034244      0.018236
     -5.75492      2.02022     -1.31835         0.026557      0.036195      0.017814
     -7.38771     -4.42470     -1.32175         0.026732      0.035868      0.018050
     -4.14045     -2.35224      1.36532         0.015873      0.034733      0.014707
     -8.96771      4.09136      1.42588         0.006368      0.026316      0.009926
    -10.60049     -2.35356      1.42247         0.006682      0.026087      0.011798
     -8.98800      2.42149     -1.61699        -0.019056     -0.020684      0.008175
    -10.62079     -4.02343     -1.62039        -0.017814     -0.021665      0.001320
     -8.60953     -1.32653      7.30061        -0.017979     -0.023715      0.001209
    -12.20459      4.49217      1.12965        -0.016304     -0.034246     -0.016732
    -13.83738     -1.95275      1.12625        -0.016026     -0.035335     -0.015380
     -7.37734     -1.95143      1.06909        -0.016097     -0.035059     -0.013209
 -----------------------------------------------------------------------------------
    total drift:                                0.008944      0.000076     -0.018269
```

## Frequencies at the wave vectors that the supercell holds, in THz

(−0.333, 0.333, −0.333): 0.92i 0.68 0.75 0.94 1.15 1.18 1.20 1.35 1.46 1.56 1.64 1.76 1.84 1.88 1.98 2.07 2.10 2.38 2.41 2.52 2.71 3.49 3.53 3.92 4.01 4.40 4.81 5.73 5.86 7.35
